# The study of a defect in HSE06 for S8: In4TeCl16

Its self-consistent runs, the preliminary ones and those for corrections included. Energies and band edges depend on the cutoff and k-points, and different programs and functionals share no zero. A gap that is reported also takes in k-points off these meshes
| Program | Functional | Cutoff (eV) | Cell | Å³/atom | k-points | Energy (eV) | Band edges on its mesh (eV) | Pressure (GPa) | Largest force (eV/Å) |
| --- | --- | --- | --- | --- | --- | --- | --- | --- | --- |
| Our DFT code | r2scan+rvv10 | 500 | In8Te2Cl32 | 29.818 | 6 | −93568.44029 | 1.4233 4.8008 | 0.038 | 0.0282 |
| Our DFT code | r2scan+rvv10 | 500 | In8Te2Cl32 | 30.026 | 6 | −93568.44368 | 1.3574 4.7645 | 0.000 | 0.0015 |
| Our DFT code | r2scan+rvv10 | 500 | In8Te2Cl32 | 30.026 | 13 | −93568.44367 | 1.3574 4.7194 | 0.000 | 0.0015 |
| Our DFT code | r2scan (the frozen core as stored) | 500 | In8Te2Cl32 | 30.026 | 6 | −93608.32874 | 1.3563 4.7750 | 0.607 | 0.0426 |
| Our DFT code | r2scan (the frozen core as stored) | 500 | In8Te2Cl32 | 30.026 | 13 | −93608.32872 | 1.3563 4.7356 | 0.607 | 0.0426 |
| Our DFT code | r2scan (the frozen core as stored) | 500 | In8Te2Cl32 | 30.026 | 13 | −93608.32872 | 1.3563 4.7356 |  |  |
| Our DFT code | hse06 (the frozen core as stored) | 500 | In8Te2Cl32 | 30.026 | 4 | −93389.85832 | 0.9957 4.9867 |  |  |
| Our DFT code | r2scan (the frozen core as stored) | 500 | In8Te2Cl32 | 30.026 | 6 | −93608.32873 | 1.3563 4.7750 | 0.607 | 0.0426 |
| VASP | r2scan | 330 | In8Te2Cl32 | 30.026 | 6 | −475.58053 |  | 0.489 | 0.0466 |
| VASP | r2scan+rvv10 | 330 | In8Te2Cl32 | 30.026 | 6 | −465.28719 |  | −0.066 | 0.0289 |
| Our DFT code | r2scan | 500 | In8Te2Cl32 | 30.026 | 6 | −93608.44106 | 1.3618 4.7801 | 0.614 | 0.0384 |
| Our DFT code | r2scan | 500 | In8Te2Cl32 | 30.026 | 13 | −93608.44104 | 1.3618 4.7414 | 0.614 | 0.0384 |
| Our DFT code | r2scan | 500 | In8Te2Cl32 | 30.026 | 6 | −93608.44106 | 1.3618 4.7801 |  |  |

Its other runs
| Program | Run | Functional | Cutoff or basis | Atoms | k-mesh | Charge | Energy (eV) | Levels round the gap (eV) |
| --- | --- | --- | --- | --- | --- | --- | --- | --- |
| VASP | supercell | pbesol | 300 eV | 84 | one point |  | −272.71187 | −0.325 −0.225 2.823 2.944 |
| VASP | supercell | pbesol | 300 eV | 84 | one point | -1 | −269.46084 | −0.278 −0.235 2.585 2.733 |
| VASP | supercell | pbesol | 300 eV | 84 | one point | -1 | −269.45782 | −0.256 −0.237 2.599 2.746 |
| VASP | supercell | pbesol | 300 eV | 84 | one point | -1 | −269.46017 | −0.273 −0.255 2.615 2.762 |
| VASP | supercell | pbesol | 300 eV | 84 | one point | +1 | −268.46179 | −0.678 −0.675 −0.653 2.363 |
| VASP | supercell | pbesol | 300 eV | 84 | one point | +1 | −268.46528 | −0.670 −0.663 −0.644 2.360 |
| VASP | supercell | pbesol | 300 eV | 84 | one point | +1 | −268.96723 | −0.177 −0.080 1.675 2.409 |
| VASP | supercell | pbesol | 300 eV | 84 | one point | -1 | −269.45863 | −0.261 −0.230 2.607 2.757 |
| VASP | supercell | pbesol | 300 eV | 84 | one point |  | −269.06826 | −0.606 −0.557 2.500 2.646; −0.529 −0.522 −0.500 2.524 |
| VASP | supercell | pbesol | 300 eV | 84 | one point |  | −269.06670 | −0.594 −0.551 2.504 2.649; −0.521 −0.511 −0.489 2.526 |
| VASP | supercell | pbesol | 300 eV | 84 | one point |  | −269.06634 | −0.593 −0.548 2.508 2.654; −0.516 −0.510 −0.490 2.531 |
| VASP | supercell | r2scan+rvv10 | 330 eV | 84 | one point |  | −930.56915 | −0.141 −0.023 3.421 3.511 |
| VASP | supercell | r2scan+rvv10 | 330 eV | 84 | one point | -1 | −914.70400 | −0.219 −0.205 3.173 3.257 |
| VASP | supercell | r2scan+rvv10 | 330 eV | 84 | one point | +1 | −914.22450 | 0.007 0.123 1.986 3.057 |
| VASP | supercell | r2scan+rvv10 | 330 eV | 84 | one point |  | −914.42049 | −0.462 −0.444 3.046 3.130; −0.369 −0.360 −0.327 3.099 |
| VASP | supercell distorted for a carrier | pbesol | 300 eV | 84 | one point | -1 | −268.15501 | 0.704 1.678 2.580 2.723 |
| VASP | supercell distorted for a carrier | pbesol | 300 eV | 84 | one point | -1 | −268.16878 | 0.706 1.672 2.586 2.725 |
| VASP | supercell distorted for a carrier | pbesol | 300 eV | 84 | one point | -1 | −268.22255 | 0.471 1.677 2.577 2.724 |
| VASP | supercell distorted for a carrier | pbesol | 300 eV | 84 | one point | -1 | −268.28340 | 0.431 1.605 2.601 2.741 |
| VASP | supercell distorted for a carrier | pbesol | 300 eV | 84 | one point | -1 | −268.06695 | 0.758 1.779 2.586 2.729 |
| VASP | supercell distorted for a carrier | r2scan+rvv10 | 330 eV | 84 | one point | -1 | −913.41008 | 0.574 1.756 3.139 3.231 |
| VASP | supercell distorted for a carrier | r2scan+rvv10 | 330 eV | 84 | one point | -1 | −913.28509 | 0.825 1.803 3.138 3.231 |
| VASP | supercell | pbesol | 300 eV | 84 | one point | -1 | −269.45862 | −0.250 −0.218 2.597 2.743 |
| VASP | supercell | pbesol | 300 eV | 84 | one point | -1 | −269.45915 | −0.246 −0.222 2.598 2.745 |
| VASP | supercell | pbesol | 300 eV | 84 | one point |  | −272.70753 | −0.321 −0.222 2.820 2.938 |
| VASP | supercell | hse06 | 330 eV | 84 | one point | -1 | −316.21165 | −0.767 −0.660 3.405 3.514 |
| VASP | supercell | hse06 | 330 eV | 84 | one point |  | −319.83094 | −0.535 −0.408 3.688 3.807 |
| VASP | supercell | hse06 | 330 eV | 84 | one point |  | −315.77363 | −0.622 −0.495 3.608 3.723; −0.622 −0.495 0.440 3.608 |
